# The study of a defect in HSE06 for S1: PoPtO3

Its other runs
| Program | Run | Functional | Cutoff or basis | Atoms | k-mesh | Charge | Energy (eV) | Levels round the gap (eV) |
| --- | --- | --- | --- | --- | --- | --- | --- | --- |
| VASP | supercell | pbesol | 300 eV | 80 | one point |  | −480.02140 | 6.235 6.250 7.863 7.993 |
| VASP | supercell | pbesol | 300 eV | 79 | one point | +2 | −484.62851 | 6.001 6.104 6.172 7.410 |
| VASP | supercell | pbesol | 300 eV | 79 | one point | +2 | −484.54714 | 6.026 6.122 6.151 7.558 |
| VASP | supercell | pbesol | 300 eV | 79 | one point |  | −472.26894 | 6.159 6.188 7.426 7.761 |
| VASP | supercell | pbesol | 300 eV | 79 | one point |  | −472.26792 | 6.160 6.188 7.426 7.769 |
| VASP | supercell | pbesol | 300 eV | 79 | one point |  | −472.26859 | 6.159 6.189 7.424 7.765 |
| VASP | supercell | pbesol | 300 eV | 79 | one point | -2 | −457.42971 | 6.299 7.442 7.779 7.886 |
| VASP | supercell | pbesol | 300 eV | 79 | one point | -2 | −457.43072 | 6.297 7.445 7.781 7.886 |
| VASP | supercell | pbesol | 300 eV | 79 | one point | -2 | −457.43003 | 6.296 7.443 7.780 7.886 |
| VASP | supercell | pbesol | 300 eV | 79 | one point | -1 | −464.89987 | 6.222 7.325 7.777 7.891; 6.191 6.242 7.498 7.801 |
| VASP | supercell | pbesol | 300 eV | 79 | one point | -1 | −464.89998 | 6.224 7.319 7.777 7.890; 6.192 6.244 7.494 7.801 |
| VASP | supercell | pbesol | 300 eV | 79 | one point | +1 | −478.45880 | 6.123 6.163 7.420 7.749; 6.035 6.150 6.192 7.430 |
| VASP | supercell | pbesol | 300 eV | 79 | one point | +1 | −478.45974 | 6.120 6.165 7.424 7.744; 6.033 6.146 6.194 7.433 |
| VASP | supercell | r2scan+rvv10 | 420 eV | 80 | one point |  | −2110.67772 | 5.747 5.874 7.840 7.954 |
| VASP | supercell | r2scan+rvv10 | 420 eV | 79 | one point |  | −2102.15971 | 5.685 5.806 7.267 7.663 |
| VASP | supercell | r2scan+rvv10 | 420 eV | 79 | one point | -2 | −2087.70213 | 5.878 7.247 7.744 7.834 |
| VASP | supercell | r2scan+rvv10 | 420 eV | 79 | one point | -1 | −2095.03823 | 5.809 6.991 7.716 7.841; 5.807 5.820 7.438 7.774 |
| VASP | supercell | hse06 | 420 eV | 79 | one point |  | −557.76008 | 4.976 5.271 7.447 8.001 |
| VASP | supercell | hse06 | 420 eV | 79 | one point | -1 | −550.56367 | 5.270 6.724 8.027 8.119; 5.059 5.285 7.633 8.093 |
| VASP | supercell | hse06 | 420 eV | 80 | one point |  | −567.33554 | 5.001 5.344 8.156 8.247 |
| VASP | supercell | hse06 | 420 eV | 79 | one point | -2 | −543.09984 | 5.291 7.085 8.047 8.101 |
